# Inelastic neutron scattering: Ca3Sc2P4O16, polymorph S9

The nominal charges in Ca3Sc2P4O16 are Ca +2, Sc +3, P +5 and O -2.

Inelastic neutron scattering of polymorph S9: peaks of a powder's coherent one-phonon spectrum at 20 K, from the learned potential's phonons, averaged over Q from 2 to 10 1/Å
A peak is a bin, 1.30 meV wide, that stands over three combined standard errors above the dip between it and any higher one. The search starts after the first bin that lies wholly above 0.1 THz, and at most the ten highest are listed.
| Energy (meV) | THz | S (fm² per meV and atom) | Standard error of S over ten batches of directions |
| --- | --- | --- | --- |
| 18.8 | 4.55 | 0.1119 | ±0.0017 |
| 27.9 | 6.75 | 0.0750 | ±0.0011 |
| 34.4 | 8.32 | 0.0484 | ±0.0008 |
| 42.2 | 10.21 | 0.0423 | ±0.0006 |
| 47.4 | 11.46 | 0.0363 | ±0.0008 |
| 53.9 | 13.03 | 0.0292 | ±0.0004 |
| 56.5 | 13.66 | 0.0253 | ±0.0005 |
| 69.5 | 16.80 | 0.0292 | ±0.0004 |
| 72.1 | 17.43 | 0.0273 | ±0.0004 |
| 74.7 | 18.06 | 0.0241 | ±0.0002 |

Limits and warnings
The bars cover the sampling alone. Incoherent scattering, absorption, scattering by several phonons and the modes' widths are left out, as is which Q and E an instrument can reach.
With the force constants interpolated between the supercell's own wave vectors, S9 has imaginary modes down to 0.42i THz, which are left out of any sum that meets them. At q = (1/2, 3/8, 0) in the conventional cell's reciprocal axes, interpolation gives 0.42i THz, and a supercell that holds that wave vector gives 0.34i THz. So the structure may distort when cold, and values that hang on the lowest modes are unsure.
For Ca in S9 45% of the rms force isn't harmonic at 600 K, so that element's motion is rough from there.
No separate long-range electric term is added to the phonons, so the splitting of longitudinal from transverse optical modes is missing at Γ and rough near it.

Wall time and hardware
The phonons, the pair distributions and the neutron spectra together, in the learned potential, for S9 (50 atoms in the cell): 113 s on one H100 and 20 CPU cores, both shared with up to five other calculations.
